# A search under pressure: Nb5Ag3Cl28

DFT here is VASP in r²SCAN+rVV10.

S1 at 2 GPa, as DFT relaxed it:
P1; a 6.082, b 10.894, c 13.149, α 90.2, β 90.4, γ 105.7
Nb 0.552 0.159 0.582
Nb 0.399 0.840 0.422
Nb 0.257 0.560 0.768
Nb 0.695 0.430 0.241
Nb 0.979 0.004 0.021
Ag 0.775 0.611 0.006
Ag 0.187 0.398 0.006
Ag 0.460 0.950 0.816
Cl 0.669 0.818 0.028
Cl 0.734 0.106 0.928
Cl 0.668 0.070 0.422
Cl 0.811 0.068 0.665
Cl 0.277 0.187 0.986
Cl 0.997 0.365 0.804
Cl 0.415 0.521 0.153
Cl 0.554 0.752 0.758
Cl 0.982 0.360 0.313
Cl 0.231 0.912 0.098
Cl 0.871 0.082 0.169
Cl 0.284 0.931 0.589
Cl 0.377 0.492 0.619
Cl 0.579 0.503 0.389
Cl 0.263 0.206 0.489
Cl 0.688 0.796 0.517
Cl 0.780 0.365 0.069
Cl 0.180 0.642 0.934
Cl 0.812 0.347 0.557
Cl 0.550 0.804 0.273
Cl 0.049 0.919 0.855
Cl 0.139 0.934 0.349
Cl 0.142 0.652 0.450
Cl 0.399 0.196 0.733
Cl 0.540 0.477 0.859
Cl 0.954 0.631 0.203
Cl 0.990 0.643 0.694
Cl 0.429 0.234 0.244
Nb has 6 Cl at 2.25–2.60 Å; Ag has 4 or 6 Cl at 2.49–2.96 Å.

VASP's OSZICAR for S1 at 2 GPa, and the stress from its OUTCAR, to which the script adds a correction for the finite basis (the Pulay stress):
       N       E                     dE             d eps       ncg     rms          rms(c)
DAV:   1    -0.397137856265E+03   -0.39714E+03   -0.11279E+01  6552   0.150E+01    0.367E+01
DAV:   2    -0.396926581838E+03    0.21127E+00   -0.10194E+00  7248   0.598E+00    0.203E+01
DAV:   3    -0.397040065058E+03   -0.11348E+00   -0.37553E-01  6824   0.386E+00    0.663E+00
DAV:   4    -0.396861555061E+03    0.17851E+00   -0.16771E-01  6856   0.247E+00    0.374E+00
DAV:   5    -0.396870494801E+03   -0.89397E-02   -0.47467E-02  6512   0.795E-01    0.249E+00
DAV:   6    -0.396870932351E+03   -0.43755E-03   -0.64066E-03  7728   0.284E-01    0.143E+00
DAV:   7    -0.396871239198E+03   -0.30685E-03   -0.99769E-04  7176   0.150E-01    0.108E+00
DAV:   8    -0.396871100465E+03    0.13873E-03   -0.44767E-04  7096   0.839E-02    0.588E-01
DAV:   9    -0.396871063722E+03    0.36742E-04   -0.99398E-05  5504   0.331E-02    0.366E-01
DAV:  10    -0.396871031690E+03    0.32033E-04   -0.70975E-05  6128   0.245E-02    0.176E-01
DAV:  11    -0.396871027349E+03    0.43406E-05   -0.43635E-05  4528   0.194E-02
   1 F= -.39687103E+03 E0= -.39687103E+03  d E =-.329572E-43
  in kB      17.06166    17.83889    18.23551    -0.10942    -0.11264     0.08891
  external pressure =       17.71 kB  Pullay stress =        0.00 kB

S4 at 2 GPa, as DFT relaxed it:
P1; a 6.079, b 10.833, c 13.180, α 89.9, β 89.4, γ 74.4
Nb 0.289 0.454 0.240
Nb 0.885 0.264 0.653
Nb 0.723 0.587 0.806
Nb 0.015 0.975 0.991
Nb 0.588 0.839 0.455
Ag 0.822 0.358 0.050
Ag 0.972 0.123 0.350
Ag 0.502 0.030 0.220
Cl 0.441 0.802 0.295
Cl 0.141 0.073 0.673
Cl 0.722 0.918 0.598
Cl 0.360 0.066 0.433
Cl 0.277 0.067 0.917
Cl 0.737 0.895 0.080
Cl 0.715 0.234 0.504
Cl 0.137 0.357 0.572
Cl 0.224 0.365 0.078
Cl 0.582 0.245 0.249
Cl 0.876 0.906 0.352
Cl 0.836 0.641 0.464
Cl 0.881 0.621 0.956
Cl 0.468 0.776 0.779
Cl 0.713 0.173 0.980
Cl 0.093 0.073 0.153
Cl 0.281 0.788 0.030
Cl 0.901 0.914 0.839
Cl 0.292 0.787 0.537
Cl 0.025 0.642 0.210
Cl 0.470 0.493 0.890
Cl 0.016 0.628 0.712
Cl 0.593 0.214 0.743
Cl 0.996 0.352 0.814
Cl 0.573 0.534 0.157
Cl 0.021 0.363 0.316
Cl 0.405 0.506 0.395
Cl 0.607 0.494 0.649
Nb has 6 Cl at 2.24–2.63 Å; Ag has 3 or 6 Cl at 2.45–2.92 Å.

VASP's OSZICAR for S4 at 2 GPa, and the stress from its OUTCAR, to which the script adds a correction for the finite basis (the Pulay stress):
       N       E                     dE             d eps       ncg     rms          rms(c)
DAV:   1    -0.397066535064E+03   -0.39707E+03   -0.11149E+01  7648   0.158E+01    0.370E+01
DAV:   2    -0.396869134065E+03    0.19740E+00   -0.10545E+00  8576   0.681E+00    0.206E+01
DAV:   3    -0.396987806515E+03   -0.11867E+00   -0.39428E-01  8216   0.383E+00    0.713E+00
DAV:   4    -0.396804972372E+03    0.18283E+00   -0.18003E-01  8000   0.253E+00    0.385E+00
DAV:   5    -0.396814063550E+03   -0.90912E-02   -0.48091E-02  7768   0.845E-01    0.258E+00
DAV:   6    -0.396814457332E+03   -0.39378E-03   -0.64300E-03  8816   0.287E-01    0.149E+00
DAV:   7    -0.396814819132E+03   -0.36180E-03   -0.11025E-03  8792   0.189E-01    0.894E-01
DAV:   8    -0.396814660576E+03    0.15856E-03   -0.44216E-04  8504   0.120E-01    0.704E-01
DAV:   9    -0.396814616887E+03    0.43689E-04   -0.13351E-04  7296   0.413E-02    0.376E-01
DAV:  10    -0.396814583221E+03    0.33666E-04   -0.76638E-05  7440   0.269E-02    0.162E-01
DAV:  11    -0.396814579417E+03    0.38042E-05   -0.36712E-05  4984   0.228E-02
   1 F= -.39681458E+03 E0= -.39681458E+03  d E =-.370017E-66
  in kB      16.63084    17.40101    17.86702    -0.03417    -0.00995     0.11773
  external pressure =       17.30 kB  Pullay stress =        0.00 kB

S3 at 2 GPa, as DFT relaxed it:
P1; a 6.073, b 9.061, c 15.354, α 84.3, β 89.7, γ 89.4
Nb 0.902 0.497 0.306
Nb 0.387 0.001 0.076
Nb 0.892 0.614 0.883
Nb 0.406 0.862 0.530
Nb 0.891 0.290 0.732
Ag 0.894 0.199 0.474
Ag 0.386 0.137 0.334
Ag 0.893 0.263 0.106
Cl 0.737 0.498 0.443
Cl 0.491 0.260 0.077
Cl 0.239 0.769 0.084
Cl 0.686 0.926 0.161
Cl 0.099 0.453 0.175
Cl 0.181 0.047 0.209
Cl 0.733 0.066 0.736
Cl 0.050 0.554 0.740
Cl 0.059 0.834 0.868
Cl 0.567 0.862 0.388
Cl 0.511 0.126 0.524
Cl 0.231 0.909 0.659
Cl 0.721 0.611 0.016
Cl 0.087 0.298 0.602
Cl 0.208 0.209 0.804
Cl 0.597 0.416 0.664
Cl 0.591 0.573 0.232
Cl 0.222 0.380 0.383
Cl 0.777 0.234 0.299
Cl 0.556 0.987 0.943
Cl 0.061 0.097 0.001
Cl 0.578 0.690 0.807
Cl 0.190 0.482 0.945
Cl 0.731 0.347 0.873
Cl 0.062 0.721 0.303
Cl 0.254 0.634 0.528
Cl 0.729 0.782 0.594
Cl 0.083 0.962 0.446
Nb has 6 Cl at 2.24–2.64 Å; Ag has 4 or 6 Cl at 2.47–3.01 Å.

VASP's OSZICAR for S3 at 2 GPa, and the stress from its OUTCAR, to which the script adds a correction for the finite basis (the Pulay stress):
       N       E                     dE             d eps       ncg     rms          rms(c)
DAV:   1    -0.397020024818E+03   -0.39702E+03   -0.10928E+01  7664   0.150E+01    0.369E+01
DAV:   2    -0.396857663649E+03    0.16236E+00   -0.97132E-01  8528   0.598E+00    0.203E+01
DAV:   3    -0.396955266001E+03   -0.97602E-01   -0.36952E-01  8544   0.390E+00    0.732E+00
DAV:   4    -0.396804728284E+03    0.15054E+00   -0.17645E-01  8224   0.260E+00    0.377E+00
DAV:   5    -0.396811749768E+03   -0.70215E-02   -0.39854E-02  7576   0.744E-01    0.223E+00
DAV:   6    -0.396812396197E+03   -0.64643E-03   -0.63087E-03  8696   0.321E-01    0.122E+00
DAV:   7    -0.396812639505E+03   -0.24331E-03   -0.10996E-03  8552   0.215E-01    0.990E-01
DAV:   8    -0.396812429256E+03    0.21025E-03   -0.42598E-04  8176   0.114E-01    0.549E-01
DAV:   9    -0.396812403300E+03    0.25956E-04   -0.15620E-04  7472   0.478E-02    0.216E-01
DAV:  10    -0.396812388138E+03    0.15162E-04   -0.43545E-05  5976   0.235E-02    0.976E-02
DAV:  11    -0.396812385379E+03    0.27599E-05   -0.37130E-05  4768   0.259E-02
   1 F= -.39681239E+03 E0= -.39681239E+03  d E =-.384519E-60
  in kB      17.00201    17.64332    17.81685    -0.05702     0.01003    -0.17117
  external pressure =       17.49 kB  Pullay stress =        0.00 kB

AgCl at 2 GPa, as DFT relaxed it:
Fm-3m; a 5.442, b 5.442, c 5.442, α 90.0, β 90.0, γ 90.0
Ag 4a 0.000 0.000 0.000
Cl 4b 0.500 0.000 0.000
Ag has 6 Cl at 2.72 Å.

VASP's OSZICAR for AgCl at 2 GPa, and the stress from its OUTCAR, to which the script adds a correction for the finite basis (the Pulay stress):
       N       E                     dE             d eps       ncg     rms          rms(c)
DAV:   1    -0.258312697460E+02   -0.25831E+02   -0.70040E-01  1632   0.734E+00    0.985E-01
DAV:   2    -0.258238599433E+02    0.74098E-02   -0.33013E-02  1968   0.233E+00    0.646E-01
DAV:   3    -0.258227264708E+02    0.11335E-02   -0.28618E-03  1936   0.530E-01    0.260E-01
DAV:   4    -0.258225509293E+02    0.17554E-03   -0.81107E-04  1856   0.413E-01    0.305E-02
DAV:   5    -0.258225447409E+02    0.61884E-05   -0.81196E-05  1984   0.142E-01    0.169E-02
DAV:   6    -0.258225476747E+02   -0.29338E-05   -0.73486E-06  2128   0.254E-02    0.803E-03
DAV:   7    -0.258225493207E+02   -0.16460E-05   -0.98414E-07  1760   0.876E-03    0.852E-04
DAV:   8    -0.258225493175E+02    0.31887E-08   -0.10571E-07  1168   0.277E-03
   1 F= -.25822549E+02 E0= -.25822549E+02  d E =-.306068E-48
  in kB      15.45247    15.45247    15.45247    -0.00000     0.00000    -0.00000
  external pressure =       15.45 kB  Pullay stress =        0.00 kB

NbCl5 at 2 GPa, as DFT relaxed it:
P-1; a 5.891, b 6.534, c 8.092, α 103.8, β 110.6, γ 91.2
Nb 2i 0.887 0.773 0.773
Cl 2i 0.975 0.544 0.292
Cl 2i 0.170 0.951 0.704
Cl 2i 0.417 0.241 0.496
Cl 2i 0.370 0.348 0.103
Cl 2i 0.791 0.141 0.905
Nb has 6 Cl at 2.25–2.55 Å.

VASP's OSZICAR for NbCl5 at 2 GPa, and the stress from its OUTCAR, to which the script adds a correction for the finite basis (the Pulay stress):
       N       E                     dE             d eps       ncg     rms          rms(c)
DAV:   1    -0.127875822005E+03   -0.12788E+03   -0.33622E+00  3737   0.973E+00    0.255E+01
DAV:   2    -0.127844977765E+03    0.30844E-01   -0.16096E-01  4448   0.296E+00    0.118E+01
DAV:   3    -0.127844694512E+03    0.28325E-03   -0.62704E-02  5016   0.195E+00    0.308E+00
DAV:   4    -0.127836725604E+03    0.79689E-02   -0.15954E-02  4784   0.108E+00    0.158E+00
DAV:   5    -0.127837062251E+03   -0.33665E-03   -0.25289E-03  3992   0.289E-01    0.483E-01
DAV:   6    -0.127837291390E+03   -0.22914E-03   -0.11684E-03  4272   0.158E-01    0.124E-01
DAV:   7    -0.127837212632E+03    0.78758E-04   -0.85794E-05  4616   0.693E-02    0.147E-01
DAV:   8    -0.127837210681E+03    0.19503E-05   -0.13970E-04  4096   0.430E-02    0.113E-02
DAV:   9    -0.127837210367E+03    0.31492E-06   -0.69935E-06  2632   0.171E-02
   1 F= -.12783721E+03 E0= -.12783721E+03  d E =-.348613E-34
  in kB      18.97926    18.81286    18.77096     0.14021    -0.07529    -0.03917
  external pressure =       18.85 kB  Pullay stress =        0.00 kB
